# A search for the full decomposition for S134: LiPa2Cr6CuO24

Its self-consistent runs, the preliminary ones and those for corrections included. Energies and band edges depend on the cutoff and k-points, and different programs and functionals share no zero
| Program | Functional | Cutoff (eV) | Cell | Å³/atom | k-points | Energy (eV) | Pressure (GPa) | Largest force (eV/Å) |
| --- | --- | --- | --- | --- | --- | --- | --- | --- |
| VASP | r2scan+rvv10 (spin) | 500 | O8 | 12.975 | 12 | −45.84282 |  | 0.6843 |
| VASP | r2scan+rvv10 (spin) | 600 | O8 | 16.454 | 12 | −46.56325 | 0.070 | 0.0352 |
| VASP | r2scan+rvv10 (spin) | 600 | O8 | 16.393 | 9 | −46.56359 | 0.007 | 0.0042 |
| VASP | r2scan+rvv10 | 500 | O8 | 16.393 | 9 | −40.87265 |  | 0.2181 |
| VASP | r2scan+rvv10 (spin) | 500 | O8 | 16.393 | 9 | −46.54343 |  | 0.1065 |
| VASP | r2scan+rvv10 (spin) | 500 | O8 | 16.393 | 9 | −46.54144 |  | 0.0978 |
| VASP | r2scan+rvv10 (spin) | 500 | O16 | 16.393 | 9 | −93.06972 |  | 0.0945 |
| VASP | r2scan+rvv10 (spin) | 500 | O16 | 16.393 | 10 | −93.08538 |  | 0.0902 |
| VASP | r2scan+rvv10 (spin) | 600 | O8 | 16.393 | 26 | −46.56325 | −0.108 | 0.0045 |
| VASP | r2scan+rvv10 (spin) | 500 | O8 | 12.975 | 24 | −45.84319 |  | 0.6848 |
| VASP | r2scan+rvv10 (spin) | 500 | O8 | 12.975 | 24 | −46.15198 |  | 0.6853 |
| VASP | r2scan+rvv10 (spin) | 500 | O16 | 12.975 | 22 | −92.15458 |  | 0.7489 |
| VASP | r2scan+rvv10 (spin) | 500 | Cr2O4 | 9.446 | 15 | −69.44684 |  | 0.5802 |
| VASP | r2scan+rvv10 (spin) | 600 | Cr2O4 | 9.347 | 24 | −69.55404 | 0.159 | 0.0104 |
| VASP | r2scan+rvv10 | 500 | Cr2O4 | 9.347 | 36 | −67.06453 |  | 0.4733 |
| VASP | r2scan+rvv10 (spin) | 500 | Cr2O4 | 9.347 | 36 | −69.50842 |  | 0.0402 |
| VASP | r2scan+rvv10 (spin) | 500 | Cr2O4 | 9.347 | 36 | −69.07031 |  | 0.0189 |
| VASP | r2scan+rvv10 (spin) | 500 | Cr4O8 | 9.347 | 27 | −138.33828 |  | 0.5509 |
| VASP | r2scan+rvv10 (spin) | 500 | Cr2O4 | 9.347 | 36 | −69.50250 |  | 0.0164 |
| VASP | r2scan+rvv10 (spin) | 500 | Cr4O8 | 9.347 | 28 | −138.38355 |  | 0.1858 |
| VASP | r2scan+rvv10 (spin) | 500 | Cr4O8 | 9.347 | 20 | −138.32255 |  | 0.5496 |
| VASP | r2scan+rvv10 (spin) | 500 | Cr2O4 | 10.667 | 33 | −68.79815 |  | 0.2760 |
| VASP | r2scan+rvv10 (spin) | 500 | Cr2O4 | 10.667 | 33 | −68.33418 |  | 0.6252 |
| VASP | r2scan+rvv10 (spin) | 500 | Cr4O8 | 10.667 | 18 | −136.88034 |  | 0.5672 |
| VASP | r2scan+rvv10 (spin) | 600 | Cr4O8 | 9.329 | 15 | −138.52762 | 0.014 | 0.0085 |
| VASP | r2scan+rvv10 (spin) | 600 | Cr2O4 | 9.347 | 90 | −69.55144 | 0.165 | 0.0389 |
| VASP | r2scan+rvv10 (spin) | 600 | Cr4O8 | 9.329 | 50 | −138.52613 | 0.019 | 0.0126 |
| VASP | r2scan+rvv10 (spin) | 500 | Pa2O5 | 13.580 | 10 | −209.53749 |  | 0.0322 |
| VASP | r2scan+rvv10 | 600 | Pa2O5 | 13.516 | 8 | −209.53889 | 0.076 | 0.0011 |
| VASP | r2scan+rvv10 | 600 | Pa2O5 | 13.516 | 35 | −209.53858 | 0.054 | 0.0018 |
| VASP | r2scan+rvv10 (spin) | 500 | Cr2Cu2O8 | 11.784 | 12 | −117.66604 |  | 0.3391 |
| VASP | r2scan+rvv10 (spin) | 600 | Cr2Cu2O8 | 11.363 | 18 | −117.73341 | −0.038 | 0.0253 |
| VASP | r2scan+rvv10 | 500 | Cr2Cu2O8 | 11.363 | 32 | −117.34736 |  | 0.2234 |
| VASP | r2scan+rvv10 (spin) | 500 | Cr2Cu2O8 | 11.363 | 32 | −117.71003 |  | 0.0407 |
| VASP | r2scan+rvv10 (spin) | 500 | Cr2Cu2O8 | 11.363 | 32 | −117.71237 |  | 0.3214 |
| VASP | r2scan+rvv10 (spin) | 500 | Cr2Cu2O8 | 11.363 | 32 | −117.71004 |  | 0.0414 |
| VASP | r2scan+rvv10 (spin) | 500 | Cr4Cu4O16 | 11.363 | 22 | −235.30460 |  | 0.0439 |
| VASP | r2scan+rvv10 (spin) | 500 | Cr2Cu2O8 | 12.967 | 24 | −116.40313 |  | 2.3623 |
| VASP | r2scan+rvv10 (spin) | 500 | Cr2Cu2O8 | 12.967 | 24 | −116.38294 |  | 2.1807 |
| VASP | r2scan+rvv10 (spin) | 500 | Cr2Cu2O8 | 12.967 | 24 | −116.40314 |  | 2.3635 |
| VASP | r2scan+rvv10 (spin) | 600 | Cr2Cu2O8 | 11.456 | 12 | −117.76574 | −0.054 | 0.0134 |
| VASP | r2scan+rvv10 (spin) | 600 | Cr2Cu2O8 | 11.456 | 32 | −117.76653 | −0.036 | 0.0131 |
| VASP | r2scan+rvv10 (spin) | 500 | Li8Cr8O28 | 12.017 | 6 | −413.57593 |  | 0.5898 |
| VASP | r2scan+rvv10 | 600 | Li8Cr8O28 | 11.196 | 4 | −414.15884 | −0.019 | 0.0271 |
| VASP | r2scan+rvv10 | 600 | Li8Cr8O28 | 11.196 | 17 | −414.15630 | −0.040 | 0.0300 |
| VASP | r2scan+rvv10 (spin) | 500 | Pa1Cu5 | 14.195 | 8 | −129.80999 |  | 0.0436 |
| VASP | r2scan+rvv10 | 600 | Pa1Cu5 | 14.022 | 8 | −129.77810 | −0.322 | 0.0025 |
| VASP | r2scan+rvv10 | 600 | Pa1Cu5 | 14.022 | 16 | −129.78527 | −0.168 | 0.0025 |
| VASP | r2scan+rvv10 | 600 | Pa1Cu5 | 14.022 | 16 | −129.78527 | −0.205 | 0.0030 |
